# Thermal expansion and heat capacity: K3RbV8Ag3AuO24, polymorph S731

The nominal charges in K3RbV8Ag3AuO24 are K +1, Rb +1, V +5, Ag +1, Au +1 and O -2.

Thermal expansion and heat capacity of polymorph S731, from harmonic phonons in the learned potential
| At 300 K | Value | Error bar | The bar covers |
| --- | --- | --- | --- |
| Volume expansion, first order (10⁻⁶/K) | 61.4 | ±8.9 | supercell, mesh and strain; the potential against DFT |
| Grüneisen parameter, αBV/Cv | 1.03 | ±0.12 | supercell, mesh and strain; the potential against DFT |
| Cp (J/(K mol of atoms)) | 20.12 | ±0.29 | supercell, mesh and strain; the expansion's bar |
| Vibrational entropy (J/(K mol of atoms)) | 27.17 | ±0.13 | supercell, mesh and strain; the potential against DFT |
| Static bulk modulus (GPa) | 34.0 | ±0.8 | supercell, mesh and strain; the potential against DFT |
| Cp (J/(g K)) | 0.531 | ±0.008 | supercell, mesh and strain; the expansion's bar |
| Debye temperature of the hot limit, from the mean square frequency (K) | 858 | not calculated | nothing |

Linear expansion of S731 at 300 K, to first order (10⁻⁶/K)
| Run | Along a | Along b | Along c | Least principal value | Middle | Greatest |
| --- | --- | --- | --- | --- | --- | --- |
| Main | 70.9 | 26.7 | −18.2 | −74.0 | 17.2 | 118.2 |
| Repeated with other settings | 129.2 | 57.7 | −55.6 | −144.2 | 57.5 | 156.8 |

Against temperature
| T (K) | Volume expansion, first order (10⁻⁶/K) | Volume expansion, quasi-harmonic over volume (10⁻⁶/K) | Cp, first order (J/(g K)) | Bulk modulus, quasi-harmonic over volume (GPa) |
| --- | --- | --- | --- | --- |
| 100 | 48.2 | none | 0.300 | none |
| 200 | 58.2 | none | 0.448 | none |
| 300 | 61.4 | none | 0.531 | none |

Sources of the error bar on the first-order volume expansion of S731, added in quadrature
| Source | Arithmetic | Change (10⁻⁶/K) |
| --- | --- | --- |
| supercell, mesh and strain | 70.15 − 61.38 | 8.77 |
| the potential against DFT | 61.38 × (1.01²/1.00 − 1) | 1.23 |

Limits and warnings
No bar covers anharmonicity beyond the quasi-harmonic level or the functional's error. The test against DFT enters only as overall ratios of the forces in a fixed cell, and strains nothing, so the potential's error can be far over these bars, most of all in the bulk modulus.
For S731 the route over volume gave too little to compare with, so the expansion's bar lacks the two theories' difference, which may be its largest part.
With the force constants interpolated between the supercell's own wave vectors, S731 has imaginary modes down to 0.45i THz, which are left out of any sum that meets them. At q = (2/11, −1/11, −2/11) in the conventional cell's reciprocal axes, interpolation gives 0.45i THz, and a supercell that holds that wave vector gives 0.28 THz. So that mode is an artefact of the interpolation. False softness tends to overstate the atoms' thermal motion, and makes other values that hang on the lowest modes less sure.
In S731 40% of the rms force at 300 K isn't harmonic, so its values at that temperature and above are rough.
No separate long-range electric term is added to the phonons, so the splitting of longitudinal from transverse optical modes is missing at Γ and rough near it.
Values above room temperature assume that the phase survives.

Wall time and hardware
The relaxation and the phonons at rest, under strain and at each volume, with their tests, in the learned potential, for S731 (40 atoms in the cell): 354 s on one H100 and 20 CPU cores, both shared with up to five other calculations.


Relaxed in the learned potential, S731 has the same structure as S751, with no atom over 0.01 Å from its counterpart. So these
  values are that one structure's, and can't tell those polymorphs apart.